# Adsorption by DFT for S9: RbYbAu3

Its self-consistent runs, the preliminary ones and those for corrections included. Energies and band edges depend on the cutoff and k-points, and different programs and functionals share no zero. A gap that is reported also takes in k-points off these meshes
| Program | Functional | Cutoff (eV) | Cell | Å³/atom | k-points | Energy (eV) | Band edges on its mesh (eV) | Pressure (GPa) | Largest force (eV/Å) |
| --- | --- | --- | --- | --- | --- | --- | --- | --- | --- |
| Our DFT code | r2scan+rvv10 | 500 | Rb2Yb2Au6 | 30.275 | 21 | −113127.56224 |  | −0.110 | 0.0487 |
| Our DFT code | r2scan+rvv10 | 500 | Rb2Yb2Au6 | 30.467 | 68 | −113127.58008 |  | 0.001 | 0.0003 |
| Our DFT code | r2scan+rvv10 | 500 | Rb2Yb2Au6 | 30.466 | 178 | −113127.58785 |  | 0.002 | 0.0022 |
| Our DFT code | r2scan+rvv10 | 500 | Rb2Au6Yb2 | 51.921 | 34 | −113127.27854 |  | 0.093 | 0.0072 |
| Our DFT code | r2scan+rvv10 | 500 | Rb6Au18Yb6C1O1 | 48.676 | 5 | −340199.71771 |  | 0.101 | 0.2350 |
| Our DFT code | r2scan+rvv10 | 500 | Rb6Au18Yb6C1O1 | 48.676 | 5 | −340199.60453 |  | 0.085 | 0.1605 |
| Our DFT code | r2scan+rvv10 | 500 | Rb6Au18Yb6C1O1 | 48.676 | 5 | −340199.72018 |  | 0.092 | 0.2327 |
| Our DFT code | r2scan+rvv10 | 500 | Rb6Au18Yb6C1O1 | 48.676 | 10 | −340199.98455 |  | 0.085 | 0.0556 |
| Our DFT code | r2scan+rvv10 | 500 | Rb6Au18Yb6C1O1 | 48.676 | 10 | −340200.01966 |  | 0.103 | 0.0191 |
| Our DFT code | r2scan+rvv10 | 500 | Rb6Au18Yb6C1O1 | 48.676 | 10 | −340199.90968 |  | 0.111 | 0.0159 |
| Our DFT code | r2scan+rvv10 | 500 | Rb6Au18Yb6C1O1 | 48.676 | 13 | −340199.89252 |  | 0.083 | 0.0329 |
| Our DFT code | r2scan+rvv10 | 500 | Rb6Au18Yb6 | 51.921 | 13 | −339381.86557 |  | 0.082 | 0.0186 |
| Our DFT code | r2scan+rvv10 | 500 | O1C1 | 975.000 | 1 | −817.71846 | −9.3263 −1.5222 | 0.000 | 0.0030 |
